# More states and competing phases in DFT: LiScAlPbBr9

DFT here is VASP in r²SCAN+rVV10.

S2, as DFT relaxed it:
P1; a 6.817, b 14.832, c 16.262, α 83.8, β 80.7, γ 87.8
Li 0.879 0.545 0.448
Li 0.604 0.006 0.992
Li 0.325 0.961 0.539
Li 0.603 0.502 0.994
Sc 0.147 0.086 0.887
Sc 0.057 0.421 0.100
Sc 0.149 0.585 0.886
Sc 0.055 0.921 0.101
Al 0.439 0.120 0.380
Al 0.764 0.386 0.607
Al 0.431 0.614 0.378
Al 0.772 0.892 0.609
Pb 0.528 0.341 0.227
Pb 0.676 0.165 0.760
Pb 0.521 0.846 0.225
Pb 0.682 0.660 0.762
Br 0.299 0.162 0.261
Br 0.089 0.077 0.734
Br 0.115 0.429 0.253
Br 0.485 0.992 0.848
Br 0.233 0.081 0.044
Br 0.201 0.127 0.497
Br 0.557 0.467 0.386
Br 0.795 0.165 0.928
Br 0.702 0.213 0.378
Br 0.311 0.242 0.853
Br 0.893 0.264 0.134
Br 0.501 0.293 0.609
Br 0.409 0.341 0.058
Br 0.653 0.538 0.600
Br 0.003 0.379 0.490
Br 0.971 0.425 0.942
Br 0.716 0.015 0.140
Br 0.905 0.344 0.726
Br 0.308 0.660 0.256
Br 0.092 0.577 0.734
Br 0.112 0.929 0.253
Br 0.488 0.491 0.847
Br 0.236 0.581 0.043
Br 0.180 0.628 0.489
Br 0.551 0.968 0.387
Br 0.795 0.665 0.928
Br 0.701 0.703 0.385
Br 0.314 0.742 0.851
Br 0.890 0.764 0.135
Br 0.503 0.803 0.602
Br 0.408 0.841 0.059
Br 0.646 0.039 0.601
Br 0.024 0.878 0.498
Br 0.968 0.925 0.944
Br 0.719 0.514 0.139
Br 0.895 0.846 0.731
Li has 5 or 6 Br at 2.62–2.89 Å; Sc has 6 Br at 2.58–2.72 Å; Al has 4 Br at 2.30–2.34 Å; Pb has 6 or 7 Br at 2.93–3.40 Å.

The relaxation of S2 on the coarser k-mesh, printed by the script:
step   energy/eV  volume/Å³  force/(eV/Å)  pressure/GPa  cycles
   1  -867.86022   1590.339        0.1708         0.601      11
   2  -867.86987   1622.348        0.1684          0.35       9
   3  -867.91003   1612.713        0.0221        -0.001      10

VASP's OSZICAR for S2, on the final 4×2×2 k-mesh:
       N       E                     dE             d eps       ncg     rms          rms(c)
DAV:   1    -0.868185322987E+03   -0.86819E+03   -0.85234E+00  8485   0.135E+01    0.408E+00
DAV:   2    -0.867907337132E+03    0.27799E+00   -0.96475E-01  9904   0.586E+00    0.252E+00
DAV:   3    -0.867917470560E+03   -0.10133E-01   -0.23172E-01  9718   0.167E+00    0.183E+00
DAV:   4    -0.867921734696E+03   -0.42641E-02   -0.45250E-02 10744   0.109E+00    0.283E-01
DAV:   5    -0.867919809649E+03    0.19250E-02   -0.12721E-02  9431   0.523E-01    0.197E-01
DAV:   6    -0.867919701804E+03    0.10784E-03   -0.20455E-03 10512   0.170E-01    0.122E-01
DAV:   7    -0.867919636991E+03    0.64813E-04   -0.30659E-04  9006   0.643E-02    0.266E-02
DAV:   8    -0.867919645584E+03   -0.85924E-05   -0.34082E-05  5360   0.344E-02
   1 F= -.86791965E+03 E0= -.86791965E+03  d E =-.215109E-47

S3, as DFT relaxed it:
P-1; a 9.811, b 10.292, c 16.307, α 101.0, β 92.0, γ 94.4
Li 2i 0.102 0.200 0.047
Li 1b 0.000 0.000 0.500
Li 1h 0.500 0.500 0.500
Sc 2i 0.812 0.644 0.392
Sc 2i 0.306 0.144 0.394
Al 2i 0.688 0.470 0.886
Al 2i 0.799 0.029 0.111
Pb 2i 0.874 0.204 0.732
Pb 2i 0.612 0.308 0.267
Br 2i 0.804 0.495 0.766
Br 2i 0.830 0.683 0.241
Br 2i 0.043 0.065 0.353
Br 2i 0.765 0.607 0.550
Br 2i 0.829 0.580 0.999
Br 2i 0.991 0.067 0.896
Br 2i 0.564 0.242 0.433
Br 2i 0.659 0.246 0.885
Br 2i 0.882 0.405 0.356
Br 2i 0.858 0.252 0.111
Br 2i 0.931 0.261 0.565
Br 2i 0.517 0.435 0.109
Br 2i 0.456 0.428 0.645
Br 2i 0.315 0.991 0.771
Br 2i 0.324 0.180 0.241
Br 2i 0.261 0.106 0.550
Br 2i 0.325 0.077 0.008
Br 2i 0.387 0.907 0.360
Li has 4 or 6 Br at 2.56–2.84 Å; Sc has 6 Br at 2.58–2.72 Å; Al has 4 Br at 2.29–2.34 Å; Pb has 6 or 7 Br at 2.96–3.45 Å.

The relaxation of S3 on the coarser k-mesh, printed by the script:
step   energy/eV  volume/Å³  force/(eV/Å)  pressure/GPa  cycles
   1  -867.78381   1589.573        0.1682           0.6      11
   2  -867.79016   1621.567        0.1659         0.355       9
   3  -867.83501   1609.382        0.0105         0.003      10

VASP's OSZICAR for S3, on the final 3×3×2 k-mesh:
       N       E                     dE             d eps       ncg     rms          rms(c)
DAV:   1    -0.868098306494E+03   -0.86810E+03   -0.85257E+00  7077   0.135E+01    0.407E+00
DAV:   2    -0.867828649632E+03    0.26966E+00   -0.95701E-01  8160   0.583E+00    0.251E+00
DAV:   3    -0.867838333301E+03   -0.96837E-02   -0.23184E-01  8066   0.167E+00    0.183E+00
DAV:   4    -0.867842688129E+03   -0.43548E-02   -0.46363E-02  8864   0.110E+00    0.291E-01
DAV:   5    -0.867840765224E+03    0.19229E-02   -0.13863E-02  7831   0.542E-01    0.207E-01
DAV:   6    -0.867840661161E+03    0.10406E-03   -0.21461E-03  8864   0.174E-01    0.139E-01
DAV:   7    -0.867840571996E+03    0.89165E-04   -0.34687E-04  7430   0.718E-02    0.321E-02
DAV:   8    -0.867840580545E+03   -0.85487E-05   -0.79099E-05  5840   0.369E-02
   1 F= -.86784058E+03 E0= -.86784058E+03  d E =-.426653E-23

S4, as DFT relaxed it:
P1; a 7.328, b 13.676, c 16.627, α 103.2, β 95.3, γ 92.8
Li 0.053 0.415 0.529
Li 0.940 0.796 0.994
Li 0.339 0.917 0.487
Li 0.940 0.296 0.996
Sc 0.773 0.518 0.888
Sc 0.105 0.074 0.103
Sc 0.774 0.018 0.889
Sc 0.104 0.572 0.101
Al 0.706 0.404 0.383
Al 0.147 0.689 0.603
Al 0.713 0.898 0.386
Al 0.150 0.185 0.609
Pb 0.259 0.367 0.227
Pb 0.626 0.725 0.763
Pb 0.255 0.864 0.224
Pb 0.628 0.225 0.764
Br 0.268 0.230 0.061
Br 0.795 0.418 0.737
Br 0.082 0.174 0.253
Br 0.965 0.671 0.849
Br 0.781 0.134 0.044
Br 0.705 0.349 0.504
Br 0.516 0.531 0.378
Br 0.610 0.859 0.928
Br 0.618 0.272 0.270
Br 0.458 0.581 0.850
Br 0.420 0.508 0.136
Br 0.847 0.629 0.602
Br 0.913 0.421 0.139
Br 0.323 0.551 0.603
Br 0.164 0.744 0.482
Br 0.098 0.957 0.946
Br 0.012 0.463 0.385
Br 0.255 0.815 0.717
Br 0.624 0.773 0.268
Br 0.796 0.917 0.738
Br 0.083 0.672 0.251
Br 0.966 0.170 0.851
Br 0.781 0.635 0.043
Br 0.665 0.843 0.504
Br 0.013 0.962 0.388
Br 0.611 0.360 0.928
Br 0.509 0.024 0.386
Br 0.460 0.083 0.853
Br 0.421 0.009 0.138
Br 0.846 0.131 0.603
Br 0.268 0.730 0.060
Br 0.331 0.052 0.620
Br 0.200 0.244 0.492
Br 0.096 0.456 0.944
Br 0.913 0.921 0.139
Br 0.251 0.314 0.723
Li has 4 to 6 Br at 2.55–2.95 Å; Sc has 6 Br at 2.57–2.72 Å; Al has 4 Br at 2.29–2.34 Å; Pb has 6 or 7 Br at 2.93–3.46 Å.

The relaxation of S4 on the coarser k-mesh, printed by the script:
step   energy/eV  volume/Å³  force/(eV/Å)  pressure/GPa  cycles
   1  -867.77341    1592.12        0.1651         0.592      11
   2  -867.78057    1624.17        0.1635         0.334       9
   3  -867.82407   1611.235        0.0196         0.011      10

VASP's OSZICAR for S4, on the final 3×2×2 k-mesh:
       N       E                     dE             d eps       ncg     rms          rms(c)
DAV:   1    -0.868090610738E+03   -0.86809E+03   -0.85021E+00  5669   0.135E+01    0.409E+00
DAV:   2    -0.867813592590E+03    0.27702E+00   -0.93965E-01  6512   0.586E+00    0.251E+00
DAV:   3    -0.867825479141E+03   -0.11887E-01   -0.23979E-01  6482   0.164E+00    0.185E+00
DAV:   4    -0.867830774862E+03   -0.52957E-02   -0.46626E-02  7136   0.117E+00    0.329E-01
DAV:   5    -0.867828119355E+03    0.26555E-02   -0.13198E-02  6368   0.596E-01    0.197E-01
DAV:   6    -0.867828038353E+03    0.81002E-04   -0.21822E-03  6864   0.176E-01    0.130E-01
DAV:   7    -0.867827976997E+03    0.61356E-04   -0.32016E-04  6023   0.696E-02    0.293E-02
DAV:   8    -0.867827993656E+03   -0.16659E-04   -0.69483E-05  4480   0.339E-02    0.764E-03
DAV:   9    -0.867828002733E+03   -0.90765E-05   -0.14096E-05  3198   0.286E-02
   1 F= -.86782800E+03 E0= -.86782800E+03  d E =-.397741E-15

S6, as DFT relaxed it:
P1; a 6.839, b 14.702, c 16.493, α 83.8, β 78.9, γ 86.6
Li 0.384 0.348 0.483
Li 0.599 0.995 0.000
Li 0.309 0.944 0.534
Li 0.604 0.501 0.992
Sc 0.154 0.080 0.892
Sc 0.048 0.420 0.100
Sc 0.152 0.582 0.886
Sc 0.049 0.918 0.106
Al 0.402 0.120 0.389
Al 0.792 0.392 0.605
Al 0.425 0.620 0.389
Al 0.768 0.889 0.607
Pb 0.505 0.347 0.223
Pb 0.695 0.153 0.767
Pb 0.511 0.839 0.231
Pb 0.694 0.651 0.760
Br 0.261 0.166 0.275
Br 0.104 0.064 0.742
Br 0.099 0.437 0.249
Br 0.500 0.985 0.853
Br 0.229 0.079 0.047
Br 0.174 0.116 0.511
Br 0.564 0.470 0.377
Br 0.797 0.163 0.930
Br 0.640 0.225 0.394
Br 0.315 0.236 0.853
Br 0.886 0.263 0.139
Br 0.509 0.304 0.617
Br 0.405 0.336 0.059
Br 0.681 0.542 0.600
Br 0.008 0.368 0.482
Br 0.974 0.420 0.944
Br 0.705 0.014 0.142
Br 0.934 0.337 0.717
Br 0.282 0.664 0.273
Br 0.104 0.567 0.737
Br 0.098 0.931 0.255
Br 0.498 0.484 0.848
Br 0.228 0.580 0.042
Br 0.198 0.619 0.508
Br 0.548 0.973 0.387
Br 0.794 0.663 0.926
Br 0.686 0.716 0.381
Br 0.315 0.738 0.849
Br 0.887 0.760 0.139
Br 0.495 0.803 0.605
Br 0.406 0.836 0.064
Br 0.647 0.040 0.606
Br 0.012 0.873 0.491
Br 0.975 0.920 0.949
Br 0.702 0.515 0.136
Br 0.903 0.840 0.722
Li has 4 or 6 Br at 2.53–2.90 Å; Sc has 6 Br at 2.57–2.73 Å; Al has 4 Br at 2.26–2.36 Å; Pb has 6 or 7 Br at 2.93–3.46 Å.

The relaxation of S6 on the coarser k-mesh, printed by the script:
step   energy/eV  volume/Å³  force/(eV/Å)  pressure/GPa  cycles
   1  -867.64376   1596.047          0.17         0.592      11
   2  -867.65194   1628.169        0.1687         0.334       9
   3  -867.69384   1616.483        0.0214         0.007      10

VASP's OSZICAR for S6, on the final 4×2×2 k-mesh:
       N       E                     dE             d eps       ncg     rms          rms(c)
DAV:   1    -0.867960763291E+03   -0.86796E+03   -0.84946E+00  8475   0.135E+01    0.408E+00
DAV:   2    -0.867687714051E+03    0.27305E+00   -0.96193E-01  9928   0.587E+00    0.252E+00
DAV:   3    -0.867698666987E+03   -0.10953E-01   -0.22438E-01  9622   0.163E+00    0.184E+00
DAV:   4    -0.867703753459E+03   -0.50865E-02   -0.45243E-02 10712   0.109E+00    0.312E-01
DAV:   5    -0.867701602534E+03    0.21509E-02   -0.12568E-02  9390   0.531E-01    0.196E-01
DAV:   6    -0.867701527702E+03    0.74832E-04   -0.21223E-03 10504   0.168E-01    0.121E-01
DAV:   7    -0.867701493348E+03    0.34355E-04   -0.28943E-04  8956   0.630E-02    0.295E-02
DAV:   8    -0.867701507004E+03   -0.13656E-04   -0.35126E-05  5352   0.337E-02
   1 F= -.86770151E+03 E0= -.86770151E+03  d E =-.119219E-22

S7, as DFT relaxed it:
P1; a 9.762, b 10.277, c 16.487, α 101.8, β 92.9, γ 93.9
Li 0.081 0.199 0.042
Li 0.998 0.005 0.506
Li 0.065 0.687 0.014
Li 0.502 0.501 0.504
Sc 0.807 0.643 0.397
Sc 0.193 0.359 0.612
Sc 0.306 0.144 0.397
Sc 0.696 0.860 0.610
Al 0.697 0.477 0.894
Al 0.788 0.018 0.107
Al 0.197 0.975 0.892
Al 0.303 0.526 0.116
Pb 0.881 0.210 0.736
Pb 0.610 0.301 0.271
Pb 0.399 0.698 0.736
Pb 0.111 0.800 0.277
Br 0.823 0.506 0.782
Br 0.819 0.682 0.248
Br 0.180 0.321 0.761
Br 0.038 0.068 0.359
Br 0.768 0.608 0.553
Br 0.819 0.584 0.016
Br 0.986 0.066 0.894
Br 0.567 0.239 0.435
Br 0.668 0.251 0.888
Br 0.882 0.403 0.359
Br 0.123 0.599 0.647
Br 0.852 0.245 0.114
Br 0.933 0.266 0.570
Br 0.510 0.435 0.112
Br 0.161 0.424 0.999
Br 0.236 0.394 0.455
Br 0.464 0.431 0.647
Br 0.184 0.501 0.231
Br 0.323 0.998 0.781
Br 0.318 0.180 0.247
Br 0.685 0.823 0.760
Br 0.539 0.568 0.360
Br 0.265 0.107 0.552
Br 0.310 0.081 0.016
Br 0.487 0.566 0.892
Br 0.068 0.739 0.439
Br 0.152 0.746 0.882
Br 0.383 0.904 0.361
Br 0.617 0.098 0.645
Br 0.316 0.750 0.111
Br 0.437 0.761 0.570
Br 0.003 0.927 0.110
Br 0.658 0.923 0.991
Br 0.737 0.895 0.454
Br 0.962 0.939 0.649
Br 0.679 0.004 0.227
Li has 4 to 6 Br at 2.55–2.88 Å; Sc has 6 Br at 2.57–2.73 Å; Al has 4 Br at 2.25–2.36 Å; Pb has 6 or 7 Br at 2.92–3.47 Å.

The relaxation of S7 on the coarser k-mesh, printed by the script:
step   energy/eV  volume/Å³  force/(eV/Å)  pressure/GPa  cycles
   1  -867.64493   1592.206        0.1661         0.596      11
   2  -867.65087   1624.256        0.1655         0.339       9
   3  -867.69472   1611.884        0.0166         0.006      10

VASP's OSZICAR for S7, on the final 3×3×2 k-mesh:
       N       E                     dE             d eps       ncg     rms          rms(c)
DAV:   1    -0.867964421833E+03   -0.86796E+03   -0.85037E+00  7150   0.136E+01    0.409E+00
DAV:   2    -0.867685442136E+03    0.27898E+00   -0.95572E-01  8192   0.586E+00    0.252E+00
DAV:   3    -0.867696657990E+03   -0.11216E-01   -0.23629E-01  8124   0.166E+00    0.183E+00
DAV:   4    -0.867701525348E+03   -0.48674E-02   -0.47075E-02  8816   0.113E+00    0.318E-01
DAV:   5    -0.867699287581E+03    0.22378E-02   -0.14147E-02  7791   0.568E-01    0.207E-01
DAV:   6    -0.867699196882E+03    0.90699E-04   -0.22751E-03  8888   0.176E-01    0.142E-01
DAV:   7    -0.867699111665E+03    0.85217E-04   -0.34841E-04  7518   0.743E-02    0.371E-02
DAV:   8    -0.867699121162E+03   -0.94964E-05   -0.91569E-05  6118   0.374E-02
   1 F= -.86769912E+03 E0= -.86769912E+03  d E =-.183034E-17

S8, as DFT relaxed it:
P-1; a 7.418, b 13.620, c 16.241, α 80.6, β 83.8, γ 88.0
Li 2i 0.411 0.117 0.552
Li 2i 0.501 0.249 0.001
Sc 2i 0.335 0.477 0.107
Sc 2i 0.335 0.976 0.107
Al 2i 0.276 0.338 0.609
Al 2i 0.732 0.169 0.383
Pb 2i 0.819 0.291 0.767
Pb 2i 0.181 0.212 0.232
Br 2i 0.186 0.397 0.733
Br 2i 0.352 0.506 0.259
Br 2i 0.523 0.308 0.147
Br 2i 0.344 0.433 0.950
Br 2i 0.247 0.455 0.496
Br 2i 0.571 0.270 0.607
Br 2i 0.177 0.152 0.065
Br 2i 0.102 0.197 0.610
Br 2i 0.022 0.394 0.141
Br 2i 0.924 0.295 0.388
Br 2i 0.825 0.347 0.934
Br 2i 0.431 0.222 0.394
Br 2i 0.478 0.193 0.854
Br 2i 0.184 0.902 0.735
Br 2i 0.351 0.004 0.261
Br 2i 0.344 0.934 0.949
Br 2i 0.257 0.958 0.501
Br 2i 0.022 0.894 0.142
Li has 5 or 6 Br at 2.64–2.81 Å; Sc has 6 Br at 2.58–2.72 Å; Al has 4 Br at 2.25–2.36 Å; Pb has 7 Br at 2.95–3.50 Å.

The relaxation of S8 on the coarser k-mesh, printed by the script:
step   energy/eV  volume/Å³  force/(eV/Å)  pressure/GPa  cycles
   1  -867.65552   1586.469        0.1585         0.604      10
   2  -867.66585     1618.4         0.156          0.35       9
   3    -867.707   1609.027         0.012        -0.001      10

VASP's OSZICAR for S8, on the final 3×2×2 k-mesh:
       N       E                     dE             d eps       ncg     rms          rms(c)
DAV:   1    -0.867984640320E+03   -0.86798E+03   -0.85367E+00  5663   0.135E+01    0.409E+00
DAV:   2    -0.867705369462E+03    0.27927E+00   -0.96290E-01  6600   0.587E+00    0.251E+00
DAV:   3    -0.867715211290E+03   -0.98418E-02   -0.22800E-01  6390   0.163E+00    0.177E+00
DAV:   4    -0.867719285099E+03   -0.40738E-02   -0.44347E-02  7168   0.108E+00    0.265E-01
DAV:   5    -0.867717366274E+03    0.19188E-02   -0.12304E-02  6320   0.535E-01    0.226E-01
DAV:   6    -0.867717249369E+03    0.11690E-03   -0.19990E-03  6984   0.173E-01    0.150E-01
DAV:   7    -0.867717168253E+03    0.81116E-04   -0.25426E-04  5935   0.601E-02    0.496E-02
DAV:   8    -0.867717183766E+03   -0.15513E-04   -0.60371E-05  4264   0.320E-02
   1 F= -.86771718E+03 E0= -.86771718E+03  d E =-.108375E-81

S11, as DFT relaxed it:
P1; a 7.385, b 13.673, c 16.242, α 80.2, β 83.6, γ 87.4
Li 0.971 0.455 0.614
Li 0.987 0.603 0.002
Li 0.070 0.237 0.448
Li 0.989 0.103 0.001
Sc 0.828 0.829 0.110
Sc 0.158 0.875 0.896
Sc 0.826 0.329 0.109
Sc 0.157 0.378 0.895
Al 0.787 0.689 0.610
Al 0.219 0.520 0.387
Al 0.755 0.180 0.615
Al 0.214 0.014 0.392
Pb 0.325 0.646 0.770
Pb 0.678 0.563 0.239
Pb 0.310 0.136 0.767
Pb 0.674 0.061 0.235
Br 0.691 0.752 0.732
Br 0.849 0.858 0.261
Br 0.148 0.848 0.743
Br 0.018 0.659 0.148
Br 0.837 0.786 0.952
Br 0.740 0.801 0.496
Br 0.094 0.633 0.606
Br 0.670 0.506 0.068
Br 0.636 0.539 0.621
Br 0.516 0.746 0.146
Br 0.473 0.959 0.860
Br 0.418 0.641 0.394
Br 0.323 0.699 0.937
Br 0.921 0.577 0.393
Br 0.248 0.897 0.506
Br 0.150 0.918 0.052
Br 0.975 0.549 0.853
Br 0.309 0.955 0.269
Br 0.672 0.250 0.734
Br 0.848 0.355 0.262
Br 0.136 0.351 0.738
Br 0.016 0.159 0.146
Br 0.836 0.289 0.950
Br 0.742 0.306 0.500
Br 0.059 0.126 0.606
Br 0.667 0.006 0.067
Br 0.565 0.052 0.614
Br 0.514 0.247 0.143
Br 0.473 0.456 0.859
Br 0.384 0.156 0.389
Br 0.314 0.200 0.932
Br 0.915 0.079 0.395
Br 0.229 0.391 0.503
Br 0.150 0.418 0.051
Br 0.967 0.044 0.855
Br 0.313 0.448 0.269
Li has 4 to 6 Br at 2.62–2.87 Å; Sc has 6 Br at 2.57–2.73 Å; Al has 4 Br at 2.24–2.36 Å; Pb has 6 or 7 Br at 2.91–3.50 Å.

The relaxation of S11 on the coarser k-mesh, printed by the script:
step   energy/eV  volume/Å³  force/(eV/Å)  pressure/GPa  cycles
   1  -867.64365   1583.137         0.175         0.604      10
   2  -867.65341   1615.003        0.1732         0.345       9
   3  -867.69439   1605.449        0.0208         0.001      10

VASP's OSZICAR for S11, on the final 3×2×2 k-mesh:
       N       E                     dE             d eps       ncg     rms          rms(c)
DAV:   1    -0.867950505365E+03   -0.86795E+03   -0.85201E+00  5701   0.134E+01    0.405E+00
DAV:   2    -0.867693498386E+03    0.25701E+00   -0.93281E-01  6592   0.575E+00    0.251E+00
DAV:   3    -0.867702728542E+03   -0.92302E-02   -0.22777E-01  6506   0.167E+00    0.182E+00
DAV:   4    -0.867706754712E+03   -0.40262E-02   -0.44508E-02  7160   0.105E+00    0.265E-01
DAV:   5    -0.867705013218E+03    0.17415E-02   -0.12105E-02  6271   0.499E-01    0.218E-01
DAV:   6    -0.867704891770E+03    0.12145E-03   -0.21319E-03  6984   0.167E-01    0.131E-01
DAV:   7    -0.867704808900E+03    0.82870E-04   -0.29194E-04  6101   0.624E-02    0.354E-02
DAV:   8    -0.867704812462E+03   -0.35620E-05   -0.37874E-05  3728   0.347E-02
   1 F= -.86770481E+03 E0= -.86770481E+03  d E =-.790327E-83

S20, as DFT relaxed it:
P1; a 7.753, b 9.798, c 10.923, α 93.3, β 106.9, γ 91.0
Li 0.871 0.651 0.938
Li 0.135 0.362 0.052
Sc 0.665 0.354 0.066
Sc 0.340 0.659 0.922
Al 0.299 0.254 0.485
Al 0.706 0.760 0.503
Pb 0.497 0.021 0.770
Pb 0.508 0.992 0.218
Br 0.446 0.529 0.145
Br 0.560 0.485 0.843
Br 0.067 0.489 0.838
Br 0.802 0.855 0.716
Br 0.938 0.524 0.151
Br 0.250 0.478 0.483
Br 0.261 0.774 0.707
Br 0.406 0.821 0.418
Br 0.841 0.186 0.956
Br 0.145 0.145 0.609
Br 0.164 0.827 0.033
Br 0.755 0.535 0.505
Br 0.203 0.159 0.272
Br 0.744 0.239 0.281
Br 0.598 0.193 0.570
Br 0.368 0.181 0.981
Br 0.860 0.868 0.379
Br 0.637 0.832 0.007
Li has 5 Br at 2.62–2.79 Å; Sc has 6 Br at 2.58–2.74 Å; Al has 4 Br at 2.24–2.36 Å; Pb has 7 Br at 2.94–3.21 Å.

The relaxation of S20 on the coarser k-mesh, printed by the script:
step   energy/eV  volume/Å³  force/(eV/Å)  pressure/GPa  cycles
   1  -433.80857    781.635        0.1251         0.611      11
   2   -433.8142    797.366        0.1204         0.308       9
   3  -433.83553    792.199        0.0147         0.009      11

VASP's OSZICAR for S20, on the final 3×3×3 k-mesh:
       N       E                     dE             d eps       ncg     rms          rms(c)
DAV:   1    -0.434025122637E+03   -0.43403E+03   -0.42876E+00  5329   0.126E+01    0.297E+00
DAV:   2    -0.433854264481E+03    0.17086E+00   -0.61434E-01  5816   0.603E+00    0.181E+00
DAV:   3    -0.433852760745E+03    0.15037E-02   -0.12015E-01  5650   0.162E+00    0.119E+00
DAV:   4    -0.433851119483E+03    0.16413E-02   -0.39404E-02  6424   0.112E+00    0.233E-01
DAV:   5    -0.433850845202E+03    0.27428E-03   -0.14862E-02  5712   0.568E-01    0.171E-01
DAV:   6    -0.433850492359E+03    0.35284E-03   -0.14233E-03  5816   0.216E-01    0.119E-01
DAV:   7    -0.433850249489E+03    0.24287E-03   -0.56504E-04  5528   0.124E-01    0.462E-02
DAV:   8    -0.433850295644E+03   -0.46154E-04   -0.11394E-04  5752   0.591E-02    0.192E-02
DAV:   9    -0.433850302493E+03   -0.68495E-05   -0.44786E-05  4376   0.316E-02
   1 F= -.43385030E+03 E0= -.43385030E+03  d E =-.168025E-31

S21, as DFT relaxed it:
P1; a 7.792, b 9.747, c 11.025, α 86.4, β 73.0, γ 89.5
Li 0.467 0.543 0.836
Li 0.380 0.609 0.267
Sc 0.841 0.619 0.286
Sc 0.167 0.314 0.146
Al 0.210 0.729 0.701
Al 0.802 0.212 0.725
Pb 0.994 0.963 0.007
Pb 0.008 0.993 0.426
Br 0.067 0.447 0.365
Br 0.965 0.501 0.064
Br 0.449 0.476 0.061
Br 0.703 0.125 0.935
Br 0.573 0.460 0.372
Br 0.259 0.497 0.703
Br 0.246 0.199 0.930
Br 0.101 0.156 0.638
Br 0.666 0.796 0.175
Br 0.376 0.814 0.825
Br 0.337 0.143 0.257
Br 0.772 0.446 0.719
Br 0.309 0.819 0.492
Br 0.772 0.744 0.497
Br 0.914 0.789 0.791
Br 0.141 0.796 0.203
Br 0.644 0.118 0.602
Br 0.869 0.148 0.226
Li has 4 or 5 Br at 2.49–2.82 Å; Sc has 6 Br at 2.52–2.81 Å; Al has 4 Br at 2.29–2.34 Å; Pb has 7 Br at 2.95–3.43 Å.

The relaxation of S21 on the coarser k-mesh, printed by the script:
step   energy/eV  volume/Å³  force/(eV/Å)  pressure/GPa  cycles
   1  -433.77256     788.03        0.1509         0.601      10
   2  -433.77807    803.886        0.1493         0.305       9
   3  -433.79973    799.282        0.0187         0.002      10

VASP's OSZICAR for S21, on the final 3×3×2 k-mesh:
       N       E                     dE             d eps       ncg     rms          rms(c)
DAV:   1    -0.433961407766E+03   -0.43396E+03   -0.41765E+00  3664   0.118E+01    0.281E+00
DAV:   2    -0.433813349355E+03    0.14806E+00   -0.58401E-01  4192   0.594E+00    0.179E+00
DAV:   3    -0.433814467059E+03   -0.11177E-02   -0.11071E-01  4040   0.162E+00    0.131E+00
DAV:   4    -0.433814895337E+03   -0.42828E-03   -0.35398E-02  4728   0.107E+00    0.183E-01
DAV:   5    -0.433814514180E+03    0.38116E-03   -0.12132E-02  4008   0.540E-01    0.157E-01
DAV:   6    -0.433814304102E+03    0.21008E-03   -0.13321E-03  4160   0.179E-01    0.117E-01
DAV:   7    -0.433814166227E+03    0.13787E-03   -0.38644E-04  4072   0.107E-01    0.351E-02
DAV:   8    -0.433814163731E+03    0.24955E-05   -0.13275E-04  4000   0.482E-02    0.118E-02
DAV:   9    -0.433814165870E+03   -0.21387E-05   -0.11635E-05  2272   0.286E-02
   1 F= -.43381417E+03 E0= -.43381417E+03  d E =-.515214E-58

S1596, as DFT relaxed it:
P1; a 4.036, b 6.323, c 14.982, α 82.2, β 89.7, γ 89.5
Li 0.534 0.580 0.498
Sc 0.037 0.628 0.281
Al 0.824 0.454 0.718
Pb 0.543 0.309 0.984
Br 0.538 0.365 0.356
Br 0.532 0.747 0.647
Br 0.024 0.607 0.843
Br 0.537 0.165 0.795
Br 0.039 0.421 0.141
Br 0.535 0.877 0.215
Br 0.027 0.300 0.595
Br 0.033 0.815 0.425
Br 0.045 0.983 0.002
Li has 6 Br at 2.59–2.96 Å; Sc has 6 Br at 2.60–2.76 Å; Al has 4 Br at 2.32–2.37 Å; Pb has 7 Br at 2.86–3.36 Å.

The relaxation of S1596 on the coarser k-mesh, printed by the script:
step   energy/eV  volume/Å³  force/(eV/Å)  pressure/GPa  cycles
   1  -216.39999    374.189        0.2131         0.724      10
   2  -216.39984    381.711        0.2113         0.464      10
   3  -216.41549    380.114        0.0346        -0.071      10
   4  -216.41697    378.755        0.0097         0.009      10

VASP's OSZICAR for S1596, on the final 6×4×2 k-mesh:
       N       E                     dE             d eps       ncg     rms          rms(c)
DAV:   1    -0.216530507436E+03   -0.21653E+03   -0.19982E+00  5640   0.126E+01    0.215E+00
DAV:   2    -0.216418304431E+03    0.11220E+00   -0.30204E-01  6056   0.534E+00    0.129E+00
DAV:   3    -0.216419919192E+03   -0.16148E-02   -0.54607E-02  6024   0.130E+00    0.944E-01
DAV:   4    -0.216421070107E+03   -0.11509E-02   -0.16317E-02  6400   0.967E-01    0.154E-01
DAV:   5    -0.216420488384E+03    0.58172E-03   -0.68240E-03  6048   0.574E-01    0.103E-01
DAV:   6    -0.216420430594E+03    0.57790E-04   -0.68601E-04  6072   0.125E-01    0.871E-02
DAV:   7    -0.216420340852E+03    0.89742E-04   -0.14220E-04  5976   0.113E-01    0.264E-02
DAV:   8    -0.216420325619E+03    0.15233E-04   -0.82651E-05  5064   0.396E-02    0.984E-03
DAV:   9    -0.216420325139E+03    0.47963E-06   -0.75721E-06  3592   0.246E-02
   1 F= -.21642033E+03 E0= -.21642033E+03  d E =-.756635E-17

AlBr3, as DFT relaxed it:
C2/m; a 6.329, b 10.957, c 6.544, α 90.0, β 108.2, γ 90.0
Al 4g 0.500 0.333 0.000
Br 4i 0.219 0.000 0.233
Br 8j 0.249 0.177 0.770
Al has 6 Br at 2.50 Å.

The relaxation of AlBr3 on the coarser k-mesh, printed by the script:
step   energy/eV  volume/Å³  force/(eV/Å)  pressure/GPa  cycles
   1  -101.70436    227.678        0.0432        -0.844      10
   2  -101.72201    223.145        0.0426          -0.6      10
   3  -101.73638    215.376        0.0068        -0.054      10
   4  -101.73674    215.507        0.0036         0.015       8

VASP's OSZICAR for AlBr3, on the final 5×5×4 k-mesh:
       N       E                     dE             d eps       ncg     rms          rms(c)
DAV:   1    -0.101777571130E+03   -0.10178E+03   -0.12363E+00  2672   0.642E+00    0.168E+00
DAV:   2    -0.101739798156E+03    0.37773E-01   -0.97469E-02  3136   0.142E+00    0.131E+00
DAV:   3    -0.101738130816E+03    0.16673E-02   -0.43994E-02  3176   0.845E-01    0.860E-01
DAV:   4    -0.101738535481E+03   -0.40467E-03   -0.55895E-03  3176   0.369E-01    0.791E-02
DAV:   5    -0.101738261193E+03    0.27429E-03   -0.70641E-04  3088   0.144E-01    0.235E-02
DAV:   6    -0.101738294894E+03   -0.33702E-04   -0.11053E-04  3480   0.452E-02    0.676E-02
DAV:   7    -0.101738279887E+03    0.15008E-04   -0.77551E-06  2992   0.118E-02    0.319E-02
DAV:   8    -0.101738278153E+03    0.17337E-05   -0.66463E-07  2080   0.403E-03
   1 F= -.10173828E+03 E0= -.10173828E+03  d E =-.648085E-19

LiScBr4, as DFT relaxed it:
P2/m; a 6.221, b 3.858, c 6.657, α 90.0, β 90.7, γ 90.0
Li 1a 0.000 0.000 0.000
Sc 1f 0.000 0.500 0.500
Br 2m 0.247 0.000 0.662
Br 2n 0.765 0.500 0.820
Li has 6 Br at 2.69–2.74 Å; Sc has 6 Br at 2.60–2.68 Å.

The relaxation of LiScBr4 on the coarser k-mesh, printed by the script:
step  energy/eV  volume/Å³  force/(eV/Å)  pressure/GPa  cycles
   1  -81.05795    181.016        0.0595        -0.601      11
   2  -81.07856    177.408        0.0671        -0.538       9
   3  -81.11287    171.199         0.077        -0.406      11
   4  -81.13941    164.932        0.0714        -0.201      11
   5  -81.14597    157.619        0.0239         0.136      11
   6  -81.14903     160.27        0.0104        -0.067       9
   7  -81.14917    159.769        0.0038         0.012      10

VASP's OSZICAR for LiScBr4, on the final 6×4×4 k-mesh:
       N       E                     dE             d eps       ncg     rms          rms(c)
DAV:   1    -0.819366587085E+02   -0.81937E+02   -0.36863E+00  4680   0.179E+01    0.435E+00
DAV:   2    -0.812002369952E+02    0.73642E+00   -0.39336E+00  4736   0.250E+01    0.156E+00
DAV:   3    -0.811596407198E+02    0.40596E-01   -0.24433E-01  4840   0.426E+00    0.831E-01
DAV:   4    -0.811668281932E+02   -0.71875E-02   -0.14360E-01  4880   0.433E+00    0.651E-01
DAV:   5    -0.811503386938E+02    0.16489E-01   -0.31681E-02  5016   0.237E+00    0.147E-01
DAV:   6    -0.811504765541E+02   -0.13786E-03   -0.45901E-03  4816   0.525E-01    0.270E-02
DAV:   7    -0.811504670721E+02    0.94820E-05   -0.17740E-04  4928   0.138E-01    0.880E-03
DAV:   8    -0.811504721383E+02   -0.50662E-05   -0.11491E-05  4016   0.216E-02    0.492E-03
DAV:   9    -0.811504713862E+02    0.75208E-06   -0.16774E-06  3208   0.172E-02
   1 F= -.81150471E+02 E0= -.81150471E+02  d E =-.752916E-13

Li3ScBr6, as DFT relaxed it:
P-31c; a 6.708, b 6.708, c 12.482, α 90.0, β 90.0, γ 120.0
Li 4f 0.667 0.333 0.473
Li 2a 0.000 0.000 0.750
Sc 2c 0.667 0.333 0.750
Br 12i 0.344 0.322 0.875
Li has 6 Br at 2.64–2.86 Å; Sc has 6 Br at 2.64 Å.

The relaxation of Li3ScBr6 on the coarser k-mesh, printed by the script:
step   energy/eV  volume/Å³  force/(eV/Å)  pressure/GPa  cycles
   1  -244.63843    493.582        0.0305        -0.247      11
   2  -244.64515    483.775        0.0292         0.239       9
   3  -244.64815     486.47        0.0031         0.016      11

VASP's OSZICAR for Li3ScBr6, on the final 4×4×2 k-mesh:
       N       E                     dE             d eps       ncg     rms          rms(c)
DAV:   1    -0.244892297664E+03   -0.24489E+03   -0.35415E+00  2136   0.137E+01    0.346E+00
DAV:   2    -0.244633992055E+03    0.25831E+00   -0.48137E-01  2320   0.644E+00    0.180E+00
DAV:   3    -0.244649161250E+03   -0.15169E-01   -0.94669E-02  2312   0.133E+00    0.102E+00
DAV:   4    -0.244651542271E+03   -0.23810E-02   -0.17654E-02  2320   0.141E+00    0.225E-01
DAV:   5    -0.244648980689E+03    0.25616E-02   -0.42054E-03  2336   0.758E-01    0.353E-02
DAV:   6    -0.244648972446E+03    0.82431E-05   -0.56737E-04  2280   0.111E-01    0.204E-02
DAV:   7    -0.244648878342E+03    0.94104E-04   -0.10070E-04  2352   0.572E-02    0.733E-03
DAV:   8    -0.244648871827E+03    0.65158E-05   -0.33032E-06  1272   0.187E-02    0.398E-03
DAV:   9    -0.244648872660E+03   -0.83339E-06   -0.43982E-06  1192   0.166E-02
   1 F= -.24464887E+03 E0= -.24464887E+03  d E =-.200827E-21

LiPbBr3, as DFT relaxed it:
P21/m; a 6.854, b 4.442, c 10.215, α 90.0, β 91.0, γ 90.0
Li 2e 0.866 0.250 0.587
Pb 2e 0.615 0.250 0.172
Br 2e 0.483 0.750 0.347
Br 2e 0.018 0.750 0.653
Br 2e 0.241 0.250 0.011
Li has 4 Br at 2.50–2.58 Å; Pb has 6 Br at 3.00–3.07 Å.

The relaxation of LiPbBr3 on the coarser k-mesh, printed by the script:
step   energy/eV  volume/Å³  force/(eV/Å)  pressure/GPa  cycles
   1  -210.53883    331.356        0.0341        -0.543      12
   2  -210.56063    324.765        0.0331        -0.318      12
   3  -210.57936    313.985        0.0221        -0.005      11
   4  -210.58359    312.716        0.0211         0.033      11
   5  -210.58627    310.342        0.0527         0.043      11
   6  -210.58841    310.671        0.0308         0.018      11
   7  -210.58735    312.047        0.0445        -0.017      11
   8  -210.58888    310.983        0.0106        -0.011      11

VASP's OSZICAR for LiPbBr3, on the final 5×4×3 k-mesh:
       N       E                     dE             d eps       ncg     rms          rms(c)
DAV:   1    -0.210599054394E+03   -0.21060E+03   -0.15036E+00  3256   0.116E+01    0.177E+00
DAV:   2    -0.210594408933E+03    0.46455E-02   -0.11966E-01  3968   0.293E+00    0.113E+00
DAV:   3    -0.210590563087E+03    0.38458E-02   -0.30082E-02  3680   0.193E+00    0.234E-01
DAV:   4    -0.210591520330E+03   -0.95724E-03   -0.11460E-02  3256   0.533E-01    0.136E-01
DAV:   5    -0.210591258630E+03    0.26170E-03   -0.21074E-03  3600   0.336E-01    0.331E-02
DAV:   6    -0.210591262027E+03   -0.33971E-05   -0.38274E-04  3112   0.870E-02    0.207E-02
DAV:   7    -0.210591267900E+03   -0.58728E-05   -0.41523E-05  3464   0.533E-02    0.953E-03
DAV:   8    -0.210591277001E+03   -0.91018E-05   -0.26171E-05  3032   0.263E-02    0.554E-03
DAV:   9    -0.210591275133E+03    0.18680E-05   -0.34288E-06  2024   0.152E-02
   1 F= -.21059128E+03 E0= -.21059128E+03  d E =-.588050E-43

Li2Pb3Br8, as DFT relaxed it:
C2/m; a 13.817, b 8.759, c 7.473, α 90.0, β 111.2, γ 90.0
Li 4i 0.836 0.500 0.386
Pb 2c 0.000 0.000 0.500
Pb 4g 0.000 0.264 0.000
Br 4i 0.134 0.500 0.256
Br 4i 0.632 0.500 0.250
Br 8j 0.870 0.748 0.249
Li has 4 Br at 2.52–2.62 Å; Pb has 6 Br at 2.97–3.12 Å.

The relaxation of Li2Pb3Br8 on the coarser k-mesh, printed by the script:
step   energy/eV  volume/Å³  force/(eV/Å)  pressure/GPa  cycles
   1  -295.17674    435.389        0.0325         -0.54       9
   2  -295.19841    426.729        0.0347        -0.195       9
   3  -295.20175    421.007          0.03         0.041       9
   4  -295.20255    421.705        0.0149         0.011      12

VASP's OSZICAR for Li2Pb3Br8, on the final 4×3×3 k-mesh:
       N       E                     dE             d eps       ncg     rms          rms(c)
DAV:   1    -0.295230826389E+03   -0.29523E+03   -0.18533E+00  2680   0.107E+01    0.193E+00
DAV:   2    -0.295204293034E+03    0.26533E-01   -0.14211E-01  3408   0.285E+00    0.119E+00
DAV:   3    -0.295202596738E+03    0.16963E-02   -0.65266E-02  3144   0.146E+00    0.420E-01
DAV:   4    -0.295202108113E+03    0.48863E-03   -0.80402E-03  3128   0.526E-01    0.253E-01
DAV:   5    -0.295202496774E+03   -0.38866E-03   -0.11588E-03  2976   0.245E-01    0.352E-02
DAV:   6    -0.295202530226E+03   -0.33452E-04   -0.15827E-04  3352   0.842E-02    0.113E-02
DAV:   7    -0.295202546209E+03   -0.15983E-04   -0.61121E-06  1872   0.297E-02    0.481E-03
DAV:   8    -0.295202550331E+03   -0.41220E-05   -0.38745E-06  1560   0.166E-02    0.153E-03
DAV:   9    -0.295202554113E+03   -0.37819E-05   -0.19890E-06  1392   0.165E-02
   1 F= -.29520255E+03 E0= -.29520255E+03  d E =-.241565E-18

Al2PbBr8, as DFT relaxed it:
Pc; a 7.374, b 7.240, c 14.117, α 90.0, β 91.0, γ 90.0
Al 2a 0.824 0.050 0.421
Al 2a 0.329 0.448 0.222
Pb 2a 0.881 0.199 0.165
Br 2a 0.345 0.601 0.360
Br 2a 0.279 0.133 0.245
Br 2a 0.595 0.007 0.528
Br 2a 0.091 0.033 0.998
Br 2a 0.836 0.353 0.370
Br 2a 0.581 0.490 0.126
Br 2a 0.088 0.553 0.126
Br 2a 0.785 0.134 0.789
Al has 4 Br at 2.25–2.34 Å; Pb has 7 Br at 3.04–3.20 Å.

The relaxation of Al2PbBr8 on the coarser k-mesh, printed by the script:
step   energy/eV  volume/Å³  force/(eV/Å)  pressure/GPa  cycles
   1  -373.48892     813.65        0.1611        -0.702      10
   2  -373.54037    797.467        0.1556         -0.59       9
   3  -373.59542    777.523        0.1106        -0.402       9
   4  -373.62664    745.305        0.0205         0.096       9
   5  -373.63027    753.489         0.013         0.026       9

VASP's OSZICAR for Al2PbBr8, on the final 3×3×2 k-mesh:
       N       E                     dE             d eps       ncg     rms          rms(c)
DAV:   1    -0.373693915514E+03   -0.37369E+03   -0.33554E+00  1740   0.919E+00    0.266E+00
DAV:   2    -0.373659507460E+03    0.34408E-01   -0.23882E-01  2385   0.211E+00    0.206E+00
DAV:   3    -0.373664062014E+03   -0.45546E-02   -0.18908E-01  2340   0.147E+00    0.545E-01
DAV:   4    -0.373654545770E+03    0.95162E-02   -0.44526E-02  2295   0.657E-01    0.471E-01
DAV:   5    -0.373655246453E+03   -0.70068E-03   -0.38137E-03  2010   0.205E-01    0.252E-01
DAV:   6    -0.373655020099E+03    0.22635E-03   -0.41350E-04  2265   0.107E-01    0.125E-01
DAV:   7    -0.373655088980E+03   -0.68881E-04   -0.72657E-05  2145   0.253E-02    0.281E-02
DAV:   8    -0.373655091909E+03   -0.29290E-05   -0.37918E-06  1215   0.865E-03
   1 F= -.37365509E+03 E0= -.37365509E+03  d E =-.145460E-24
